# More states and competing phases in DFT: KSe5Br3N4O3

DFT here is VASP in r²SCAN+rVV10.

S9, as DFT relaxed it:
P1; a 10.669, b 12.606, c 14.584, α 114.2, β 93.2, γ 110.3
K 0.116 0.657 0.839
K 0.244 0.115 0.011
K 0.116 0.156 0.339
K 0.243 0.615 0.511
Se 0.949 0.439 0.270
Se 0.891 0.517 0.597
Se 0.238 0.427 0.620
Se 0.174 0.298 0.866
Se 0.980 0.762 0.180
Se 0.634 0.640 0.689
Se 0.739 0.088 0.049
Se 0.828 0.801 0.827
Se 0.486 0.362 0.258
Se 0.377 0.492 0.301
Se 0.950 0.939 0.770
Se 0.891 0.017 0.097
Se 0.237 0.927 0.120
Se 0.174 0.798 0.365
Se 0.980 0.262 0.680
Se 0.634 0.139 0.188
Se 0.739 0.588 0.549
Se 0.828 0.301 0.327
Se 0.487 0.862 0.758
Se 0.377 0.992 0.800
Br 0.863 0.611 0.337
Br 0.742 0.805 0.065
Br 0.462 0.765 0.870
Br 0.375 0.478 0.880
Br 0.556 0.195 0.933
Br 0.109 0.296 0.164
Br 0.864 0.111 0.838
Br 0.743 0.305 0.565
Br 0.462 0.265 0.370
Br 0.375 0.978 0.380
Br 0.555 0.695 0.433
Br 0.109 0.796 0.664
N 0.649 0.535 0.078
N 0.821 0.533 0.857
N 0.716 0.465 0.844
N 0.572 0.476 0.104
N 0.434 0.700 0.171
N 0.017 0.464 0.018
N 0.912 0.446 0.029
N 0.368 0.717 0.122
N 0.650 0.035 0.577
N 0.821 0.032 0.356
N 0.716 0.965 0.343
N 0.575 0.978 0.605
N 0.434 0.200 0.671
N 0.019 0.965 0.518
N 0.913 0.946 0.528
N 0.369 0.218 0.623
O 0.190 0.547 0.662
O 0.242 0.892 0.998
O 0.238 0.205 0.878
O 0.057 0.784 0.084
O 0.019 0.401 0.778
O 0.116 0.721 0.228
O 0.191 0.047 0.162
O 0.242 0.392 0.498
O 0.238 0.705 0.378
O 0.058 0.284 0.584
O 0.019 0.901 0.278
O 0.115 0.221 0.728
K has 5 or 6 Br/N/O at 2.61–3.65 Å; Se has 0 to 3 Br/O at 1.62–2.95 Å; N–N contacts of 1.10 Å; Se–Se contacts of 2.25–2.40 Å.

The relaxation of S9 on the coarser k-mesh, printed by the script:
step   energy/eV  volume/Å³  force/(eV/Å)  pressure/GPa  cycles
   1   -714.1555   1639.614        0.7103         0.634      12
   2  -714.13794   1607.037        0.7279         0.846      10
   3  -714.30468   1634.402        0.0789         0.028      12
   4  -714.29548   1634.513         0.179        -0.093      10
   5  -714.31793   1635.172        0.0571        -0.035      11
   6  -714.32236    1633.05        0.0457        -0.022      10
   7  -714.32425    1632.14         0.031        -0.015      10

VASP's OSZICAR for S9, on the final 3×2×2 k-mesh:
       N       E                     dE             d eps       ncg     rms          rms(c)
DAV:   1    -0.714425543206E+03   -0.71443E+03   -0.82682E+00  5370   0.119E+01    0.247E+00
DAV:   2    -0.714332151735E+03    0.93391E-01   -0.82624E-01  6780   0.440E+00    0.145E+00
DAV:   3    -0.714330927085E+03    0.12247E-02   -0.17284E-01  6705   0.119E+00    0.101E+00
DAV:   4    -0.714328738872E+03    0.21882E-02   -0.37136E-02  7590   0.108E+00    0.436E-01
DAV:   5    -0.714324367456E+03    0.43714E-02   -0.13781E-02  6480   0.602E-01    0.192E-01
DAV:   6    -0.714324456791E+03   -0.89335E-04   -0.63061E-03  7320   0.230E-01    0.118E-01
DAV:   7    -0.714323992347E+03    0.46444E-03   -0.11497E-03  6735   0.174E-01    0.626E-02
DAV:   8    -0.714323838111E+03    0.15424E-03   -0.45010E-04  6300   0.700E-02    0.466E-02
DAV:   9    -0.714323761271E+03    0.76840E-04   -0.20162E-04  6450   0.610E-02    0.212E-02
DAV:  10    -0.714323770061E+03   -0.87906E-05   -0.13144E-04  6180   0.309E-02
   1 F= -.71432377E+03 E0= -.71432377E+03  d E =-.454354E-13

S12, as DFT relaxed it:
P1; a 7.563, b 11.100, c 20.310, α 78.4, β 84.7, γ 71.7
K 0.220 0.168 0.052
K 0.935 0.819 0.077
K 0.297 0.203 0.530
K 0.959 0.802 0.566
Se 0.667 0.860 0.436
Se 0.055 0.111 0.421
Se 0.738 0.128 0.113
Se 0.432 0.593 0.114
Se 0.546 0.387 0.010
Se 0.437 0.110 0.295
Se 0.196 0.013 0.333
Se 0.602 0.076 0.395
Se 0.451 0.908 0.165
Se 0.657 0.871 0.248
Se 0.657 0.853 0.942
Se 0.038 0.116 0.918
Se 0.802 0.133 0.618
Se 0.439 0.604 0.623
Se 0.613 0.392 0.520
Se 0.445 0.114 0.804
Se 0.196 0.020 0.832
Se 0.581 0.073 0.910
Se 0.477 0.934 0.661
Se 0.663 0.878 0.751
Br 0.976 0.782 0.383
Br 0.837 0.308 0.366
Br 0.241 0.791 0.216
Br 0.557 0.411 0.203
Br 0.858 0.659 0.229
Br 0.313 0.875 0.015
Br 0.968 0.789 0.886
Br 0.830 0.311 0.860
Br 0.221 0.846 0.703
Br 0.549 0.441 0.722
Br 0.869 0.672 0.726
Br 0.322 0.895 0.516
N 0.459 0.655 0.367
N 0.245 0.388 0.374
N 0.232 0.478 0.337
N 0.590 0.610 0.393
N 0.092 0.364 0.206
N 0.941 0.564 0.030
N 0.993 0.466 0.018
N 0.089 0.307 0.168
N 0.570 0.620 0.879
N 0.264 0.387 0.895
N 0.192 0.456 0.851
N 0.434 0.649 0.856
N 0.101 0.360 0.700
N 0.969 0.561 0.521
N 0.020 0.464 0.510
N 0.155 0.311 0.657
O 0.961 0.051 0.106
O 0.631 0.052 0.075
O 0.221 0.593 0.106
O 0.386 0.339 0.056
O 0.753 0.271 0.038
O 0.564 0.524 0.045
O 0.958 0.176 0.564
O 0.733 0.029 0.586
O 0.240 0.589 0.610
O 0.413 0.422 0.488
O 0.586 0.277 0.592
O 0.599 0.529 0.562
K has 5 to 7 Br/N/O at 2.60–3.75 Å; Se has 0 to 3 Br/O at 1.61–2.91 Å; N–N contacts of 1.10 Å; Se–Se contacts of 2.27–2.40 Å.

The relaxation of S12 on the coarser k-mesh, printed by the script:
step   energy/eV  volume/Å³  force/(eV/Å)  pressure/GPa  cycles
   1  -714.13264   1587.812        0.7582         0.687      11
   2  -714.11571   1556.265        0.7618         0.911      10
   3  -714.27841   1586.352        0.1196         0.067      12
   4  -714.26434   1581.312        0.1964        -0.103      12
   5    -714.297   1585.361        0.0644        -0.039      11
   6   -714.2966   1582.555        0.0938        -0.033      11
   7  -714.30312   1583.841        0.0516        -0.015      10
   8  -714.30199   1583.172        0.0897        -0.028      10
   9  -714.30503   1583.116        0.0763        -0.025      10
  10  -714.30544   1583.226        0.0891        -0.027      10
  11  -714.30629   1583.322        0.0753        -0.011      11
  12  -714.30656   1587.382        0.0838        -0.044      11
  13  -714.30731   1585.774        0.0848        -0.027      10
  14   -714.3079   1582.622        0.0512        -0.008      10
  15   -714.3083   1582.129        0.0832        -0.002      10
  16  -714.30855   1584.528        0.1369         -0.03      11
  17  -714.30866   1584.387        0.0806         0.003      10
  18  -714.30881   1584.657        0.0982         -0.02      10
  19  -714.30947   1584.918        0.0565         0.208      10
  20  -714.23868   1591.529        2.5456         0.018      12
  21  -714.30797   1585.739         0.451         0.011      10
  22  -714.30894   1585.333        0.1699        -0.006      10
  23  -714.30922   1585.226        0.1687        -0.006      10
  24   -714.3095   1584.943        0.0668        -0.023      10
  25  -714.30961   1584.934         0.083        -0.029      20
  26  -714.30984   1584.927        0.0536         0.099      10
  27  -714.30054   1585.053        0.5081        -0.014      11
  28  -714.30889   1585.094        0.2689         0.009      11
  29  -714.30961   1584.966        0.1282        -0.012      10
  30  -714.30976    1584.99        0.0315        -0.012      17

VASP's OSZICAR for S12, on the final 3×3×2 k-mesh:
       N       E                     dE             d eps       ncg     rms          rms(c)
DAV:   1    -0.714416362389E+03   -0.71442E+03   -0.82513E+00  6690   0.119E+01    0.258E+00
DAV:   2    -0.714313537570E+03    0.10282E+00   -0.69955E-01  8310   0.447E+00    0.144E+00
DAV:   3    -0.714319760935E+03   -0.62234E-02   -0.18936E-01  8190   0.119E+00    0.910E-01
DAV:   4    -0.714320660808E+03   -0.89987E-03   -0.37549E-02  9450   0.112E+00    0.440E-01
DAV:   5    -0.714316727809E+03    0.39330E-02   -0.14093E-02  7920   0.655E-01    0.154E-01
DAV:   6    -0.714316986722E+03   -0.25891E-03   -0.61625E-03  9435   0.210E-01    0.103E-01
DAV:   7    -0.714316768196E+03    0.21853E-03   -0.63916E-04  8565   0.146E-01    0.483E-02
DAV:   8    -0.714316715469E+03    0.52727E-04   -0.30104E-04  8010   0.525E-02    0.309E-02
DAV:   9    -0.714316690477E+03    0.24993E-04   -0.72778E-05  6270   0.373E-02    0.149E-02
DAV:  10    -0.714316686334E+03    0.41431E-05   -0.21461E-05  4050   0.204E-02
   1 F= -.71431669E+03 E0= -.71431669E+03  d E =-.168638E-13

S17, as DFT relaxed it:
P1; a 6.713, b 10.244, c 12.587, α 78.0, β 82.5, γ 71.6
K 0.072 0.140 0.644
K 0.372 0.752 0.633
Se 0.005 0.326 0.861
Se 0.286 0.458 0.533
Se 0.812 0.383 0.020
Se 0.470 0.426 0.978
Se 0.564 0.898 0.820
Se 0.525 0.848 0.022
Se 0.852 0.888 0.512
Se 0.222 0.782 0.037
Se 0.947 0.987 0.033
Se 0.867 0.558 0.752
Br 0.561 0.119 0.465
Br 0.364 0.240 0.091
Br 0.667 0.441 0.578
Br 0.619 0.126 0.803
Br 0.872 0.018 0.216
Br 0.058 0.674 0.838
N 0.041 0.241 0.404
N 0.969 0.592 0.319
N 0.898 0.647 0.243
N 0.007 0.272 0.317
N 0.473 0.540 0.287
N 0.429 0.838 0.387
N 0.414 0.874 0.299
N 0.552 0.455 0.242
O 0.197 0.364 0.640
O 0.324 0.933 0.784
O 0.171 0.623 0.541
O 0.725 0.814 0.617
O 0.022 0.941 0.561
O 0.629 0.616 0.811
K has 7 or 8 Br/N/O at 2.60–3.70 Å; Se has 0 to 2 Br/O at 1.64–2.47 Å; N–N contacts of 1.10 Å; Se–Se contacts of 2.31–2.48 Å.

The relaxation of S17 on the coarser k-mesh, printed by the script:
step   energy/eV  volume/Å³  force/(eV/Å)  pressure/GPa  cycles
   1  -357.18855    805.697        0.6209         0.607      11
   2  -357.18093     789.69        0.6286         0.826      13
   3  -357.25088    801.742        0.1043        -0.015      11
   4  -357.23546    799.255        0.1914        -0.158      11
   5  -357.26306    802.751        0.0488        -0.013      11
   6  -357.26291    801.512        0.0761        -0.024      11
   7  -357.26562    801.545        0.0208        -0.029      10

VASP's OSZICAR for S17, on the final 4×3×2 k-mesh:
       N       E                     dE             d eps       ncg     rms          rms(c)
DAV:   1    -0.357317439842E+03   -0.35732E+03   -0.41049E+00  4896   0.122E+01    0.164E+00
DAV:   2    -0.357280552183E+03    0.36888E-01   -0.49485E-01  5952   0.395E+00    0.970E-01
DAV:   3    -0.357276139481E+03    0.44127E-02   -0.74962E-02  5560   0.109E+00    0.686E-01
DAV:   4    -0.357272614826E+03    0.35247E-02   -0.19596E-02  6624   0.106E+00    0.273E-01
DAV:   5    -0.357270510409E+03    0.21044E-02   -0.85801E-03  5888   0.524E-01    0.141E-01
DAV:   6    -0.357270371876E+03    0.13853E-03   -0.28443E-03  6040   0.231E-01    0.829E-02
DAV:   7    -0.357270006139E+03    0.36574E-03   -0.45943E-04  5776   0.136E-01    0.364E-02
DAV:   8    -0.357269858551E+03    0.14759E-03   -0.29513E-04  5200   0.818E-02    0.245E-02
DAV:   9    -0.357269847166E+03    0.11385E-04   -0.18344E-04  5904   0.500E-02    0.144E-02
DAV:  10    -0.357269852492E+03   -0.53268E-05   -0.36826E-05  4152   0.251E-02
   1 F= -.35726985E+03 E0= -.35726985E+03  d E =-.435758E-20

S18, as DFT relaxed it:
P1; a 7.019, b 11.062, c 22.187, α 99.1, β 95.5, γ 100.2
K 0.554 0.684 0.598
K 0.083 0.132 0.951
K 0.563 0.211 0.100
K 0.030 0.623 0.448
Se 0.193 0.822 0.912
Se 0.762 0.441 0.540
Se 0.102 0.822 0.585
Se 0.045 0.005 0.767
Se 0.068 0.726 0.716
Se 0.360 0.170 0.535
Se 0.639 0.757 0.013
Se 0.177 0.320 0.508
Se 0.698 0.308 0.954
Se 0.527 0.343 0.870
Se 0.202 0.330 0.407
Se 0.770 0.964 0.052
Se 0.113 0.341 0.085
Se 0.034 0.513 0.264
Se 0.075 0.237 0.214
Se 0.357 0.710 0.057
Se 0.655 0.235 0.497
Se 0.153 0.835 0.013
Se 0.607 0.895 0.489
Se 0.441 0.792 0.399
Br 0.936 0.656 0.856
Br 0.955 0.433 0.638
Br 0.920 0.509 0.997
Br 0.248 0.118 0.703
Br 0.258 0.424 0.904
Br 0.551 0.039 0.947
Br 0.942 0.163 0.351
Br 0.964 0.942 0.147
Br 0.940 0.955 0.471
Br 0.231 0.639 0.205
Br 0.323 0.952 0.354
Br 0.543 0.545 0.442
N 0.865 0.341 0.773
N 0.484 0.508 0.689
N 0.478 0.456 0.727
N 0.844 0.240 0.769
N 0.700 0.072 0.642
N 0.644 0.860 0.804
N 0.521 0.780 0.793
N 0.668 0.970 0.640
N 0.792 0.837 0.291
N 0.485 0.028 0.184
N 0.500 0.950 0.208
N 0.800 0.739 0.276
N 0.674 0.588 0.141
N 0.642 0.357 0.303
N 0.513 0.281 0.291
N 0.671 0.488 0.134
O 0.911 0.712 0.558
O 0.278 0.789 0.545
O 0.115 0.083 0.835
O 0.209 0.754 0.657
O 0.853 0.751 0.692
O 0.169 0.878 0.770
O 0.919 0.233 0.054
O 0.290 0.310 0.045
O 0.095 0.588 0.334
O 0.211 0.261 0.155
O 0.858 0.258 0.190
O 0.173 0.393 0.266
K has 4 to 7 Br/N/O at 2.59–3.68 Å; Se has 0 to 3 Br/O at 1.61–2.95 Å; N–N contacts of 1.10 Å; Se–Se contacts of 2.24–2.41 Å.

The relaxation of S18 on the coarser k-mesh, printed by the script:
step   energy/eV  volume/Å³  force/(eV/Å)  pressure/GPa  cycles
   1  -713.99369   1668.934        0.7535         0.637      12
   2   -713.9781   1635.775        0.7619         0.843      11
   3  -714.13863   1665.663        0.2312         0.183      13
   4  -714.14766   1663.021        0.1033        -0.046      10
   5  -714.15312   1662.261        0.1645        -0.084      11
   6  -714.15716   1662.267        0.0816         0.003      11
   7  -714.16268    1661.08        0.0856         0.017      11
   8  -714.16369   1660.844        0.0404        -0.027      10
   9   -714.1654   1660.563        0.0427        -0.031      10
  10  -714.16635   1659.593        0.0413        -0.008      10
  11  -714.16701   1659.406        0.0415         0.002      10
  12  -714.16735   1661.187        0.0485        -0.007      10
  13   -714.1672   1666.055        0.0672        -0.059      12
  14  -714.16805   1663.374        0.0494         -0.04      10
  15  -714.16839   1655.229        0.0462         0.008      10
  16  -714.16888   1657.456        0.0683        -0.003      17
  17  -714.16887   1660.347        0.0149        -0.021      13

VASP's OSZICAR for S18, on the final 4×2×1 k-mesh:
       N       E                     dE             d eps       ncg     rms          rms(c)
DAV:   1    -0.714334296696E+03   -0.71433E+03   -0.83631E+00  4095   0.120E+01    0.264E+00
DAV:   2    -0.714208157056E+03    0.12614E+00   -0.91599E-01  5085   0.495E+00    0.145E+00
DAV:   3    -0.714210477666E+03   -0.23206E-02   -0.20757E-01  5025   0.127E+00    0.105E+00
DAV:   4    -0.714209051569E+03    0.14261E-02   -0.47170E-02  5580   0.128E+00    0.524E-01
DAV:   5    -0.714202397051E+03    0.66545E-02   -0.20151E-02  4935   0.732E-01    0.227E-01
DAV:   6    -0.714202601270E+03   -0.20422E-03   -0.10226E-02  5580   0.300E-01    0.125E-01
DAV:   7    -0.714202083745E+03    0.51753E-03   -0.12675E-03  5025   0.174E-01    0.602E-02
DAV:   8    -0.714201926950E+03    0.15680E-03   -0.43525E-04  4785   0.661E-02    0.420E-02
DAV:   9    -0.714201812094E+03    0.11486E-03   -0.19465E-04  4665   0.558E-02    0.235E-02
DAV:  10    -0.714201808043E+03    0.40510E-05   -0.13745E-04  4830   0.340E-02
   1 F= -.71420181E+03 E0= -.71420181E+03  d E =-.611784E-27

S19, as DFT relaxed it:
P1; a 6.659, b 12.424, c 19.664, α 95.0, β 90.5, γ 96.8
K 0.209 0.354 0.063
K 0.788 0.361 0.367
K 0.694 0.366 0.563
K 0.330 0.381 0.866
Se 0.221 0.128 0.171
Se 0.569 0.454 0.214
Se 0.042 0.972 0.207
Se 0.714 0.011 0.216
Se 0.054 0.181 0.448
Se 0.976 0.982 0.432
Se 0.334 0.486 0.427
Se 0.789 0.961 0.531
Se 0.454 0.961 0.501
Se 0.199 0.237 0.280
Se 0.766 0.149 0.671
Se 0.083 0.477 0.713
Se 0.624 0.990 0.713
Se 0.299 0.030 0.737
Se 0.592 0.185 0.950
Se 0.533 0.983 0.933
Se 0.874 0.496 0.935
Se 0.192 0.969 0.904
Se 0.019 0.966 0.006
Se 0.733 0.258 0.779
Br 0.706 0.526 0.050
Br 0.545 0.913 0.120
Br 0.945 0.406 0.211
Br 0.751 0.199 0.063
Br 0.947 0.780 0.024
Br 0.444 0.147 0.344
Br 0.146 0.525 0.538
Br 0.098 0.897 0.664
Br 0.450 0.419 0.706
Br 0.230 0.200 0.559
Br 0.326 0.775 0.500
Br 0.986 0.175 0.842
N 0.245 0.592 0.121
N 0.354 0.736 0.312
N 0.347 0.824 0.315
N 0.231 0.671 0.149
N 0.730 0.706 0.209
N 0.870 0.614 0.395
N 0.822 0.695 0.407
N 0.854 0.737 0.245
N 0.696 0.612 0.603
N 0.873 0.699 0.785
N 0.851 0.749 0.832
N 0.689 0.698 0.620
N 0.346 0.707 0.750
N 0.427 0.627 0.916
N 0.418 0.705 0.946
N 0.415 0.775 0.784
O 0.435 0.345 0.176
O 0.836 0.222 0.470
O 0.530 0.454 0.296
O 0.179 0.381 0.394
O 0.535 0.440 0.456
O 0.987 0.182 0.312
O 0.939 0.372 0.676
O 0.367 0.222 0.963
O 0.055 0.473 0.796
O 0.713 0.395 0.900
O 0.077 0.445 0.958
O 0.525 0.197 0.811
K has 7 or 8 Br/N/O at 2.61–3.74 Å; Se has 0 to 2 Br/O at 1.64–2.48 Å; N–N contacts of 1.10 Å; Se–Se contacts of 2.30–2.48 Å.

The relaxation of S19 on the coarser k-mesh, printed by the script:
step   energy/eV  volume/Å³  force/(eV/Å)  pressure/GPa  cycles
   1   -714.3078   1619.837        0.6229         0.619      11
   2  -714.29224   1587.654        0.6376         0.832      14
   3  -714.44386   1610.731        0.1057         0.091      11
   4  -714.43182   1610.781        0.1956         -0.14      11
   5  -714.46343   1612.395        0.0641        -0.033      11
   6  -714.46209   1610.833        0.1092        -0.061      11
   7  -714.46938   1610.285        0.0511        -0.035      10
   8  -714.46978   1608.659        0.0789        -0.026      10
   9  -714.47231   1608.475        0.0963        -0.027      10
  10  -714.47367   1609.628         0.114         -0.04      10
  11  -714.47547   1610.554        0.1891        -0.043      10
  12   -714.4768   1610.392          0.14        -0.029      10
  13   -714.4779   1610.095        0.0593        -0.018      10
  14  -714.47878   1608.523        0.1236        -0.028      10
  15  -714.47991   1608.868        0.0506        -0.005      10
  16   -714.4805   1610.269        0.2602        -0.071      10
  17   -714.4811   1610.089        0.2708        -0.001      10
  18   -714.4751   1610.199        0.7883        -0.168      11
  19  -714.48195   1609.589        0.1214        -0.015      11
  20  -714.48253   1608.613        0.1627        -0.025      10
  21  -714.48309   1608.315        0.1941        -0.025      10
  22  -714.48346   1608.979        0.2061        -0.031      10
  23  -714.48398   1609.744        0.1894        -0.046      10
  24  -714.48465   1609.914        0.0646        -0.032      10
  25  -714.48481   1610.828        0.2822        -0.022      10
  26  -714.48526   1610.409        0.1471        -0.008      10
  27  -714.48524   1608.595        0.3053        -0.047      10
  28  -714.48353   1606.541        0.4228         0.031      10
  29  -714.48611   1607.602        0.2314        -0.018      10
  30  -714.48623   1608.301        0.1216        -0.011      14
  31  -714.48638   1609.431        0.0931         0.002      11
  32  -714.48604   1613.151        0.2121        -0.044      10
  33  -714.48653   1610.979        0.0631        -0.022      11
  34  -714.48636   1610.412        0.3112        -0.048      10
  35  -714.48677   1610.419        0.0787         -0.02      10
  36  -714.48659   1609.143        0.4325        -0.041      10
  37  -714.48726   1609.522        0.0759        -0.019      10
  38  -714.48653   1606.992        0.4163        -0.024      10
  39  -714.48751    1609.13        0.0392        -0.007      10

VASP's OSZICAR for S19, on the final 4×2×2 k-mesh:
       N       E                     dE             d eps       ncg     rms          rms(c)
DAV:   1    -0.714590898114E+03   -0.71459E+03   -0.81838E+00  8235   0.120E+01    0.249E+00
DAV:   2    -0.714487903529E+03    0.10299E+00   -0.98081E-01  9960   0.419E+00    0.139E+00
DAV:   3    -0.714484350600E+03    0.35529E-02   -0.17567E-01  9150   0.117E+00    0.988E-01
DAV:   4    -0.714478521007E+03    0.58296E-02   -0.42254E-02 11355   0.121E+00    0.436E-01
DAV:   5    -0.714473768906E+03    0.47521E-02   -0.19993E-02  9735   0.574E-01    0.228E-01
DAV:   6    -0.714473395755E+03    0.37315E-03   -0.71496E-03 10470   0.276E-01    0.114E-01
DAV:   7    -0.714472789302E+03    0.60645E-03   -0.87565E-04  9630   0.129E-01    0.562E-02
DAV:   8    -0.714472424355E+03    0.36495E-03   -0.53929E-04  8850   0.789E-02    0.275E-02
DAV:   9    -0.714472355282E+03    0.69074E-04   -0.33278E-04  9780   0.517E-02    0.182E-02
DAV:  10    -0.714472355386E+03   -0.10476E-06   -0.11148E-04  8340   0.292E-02
   1 F= -.71447236E+03 E0= -.71447236E+03  d E =-.162580E-23

S21, as DFT relaxed it:
P1; a 10.479, b 12.832, c 14.226, α 99.6, β 110.0, γ 109.8
K 0.386 0.080 0.308
K 0.145 0.109 0.932
K 0.654 0.519 0.731
K 0.564 0.500 0.334
Se 0.797 0.900 0.723
Se 0.988 0.018 0.166
Se 0.707 0.356 0.500
Se 0.387 0.735 0.259
Se 0.655 0.208 0.650
Se 0.886 0.227 0.313
Se 0.399 0.642 0.788
Se 0.149 0.348 0.396
Se 0.095 0.772 0.721
Se 0.147 0.939 0.679
Se 0.178 0.416 0.263
Se 0.762 0.727 0.615
Se 0.218 0.882 0.007
Se 0.986 0.249 0.741
Se 0.082 0.738 0.144
Se 0.561 0.836 0.868
Se 0.849 0.121 0.143
Se 0.793 0.848 0.873
Se 0.549 0.210 0.155
Se 0.772 0.369 0.213
Br 0.827 0.157 0.859
Br 0.819 0.822 0.139
Br 0.067 0.631 0.570
Br 0.102 0.357 0.636
Br 0.409 0.013 0.728
Br 0.490 0.642 0.519
Br 0.125 0.597 0.318
Br 0.478 0.561 0.924
Br 0.500 0.120 0.978
Br 0.544 0.905 0.224
Br 0.667 0.501 0.135
Br 0.251 0.252 0.189
N 0.949 0.792 0.390
N 0.229 0.090 0.452
N 0.209 0.105 0.524
N 0.847 0.721 0.382
N 0.761 0.944 0.484
N 0.373 0.870 0.500
N 0.424 0.935 0.466
N 0.867 0.001 0.485
N 0.437 0.312 0.758
N 0.804 0.466 0.941
N 0.871 0.434 0.997
N 0.386 0.267 0.804
N 0.090 0.552 0.857
N 0.217 0.372 0.989
N 0.198 0.440 0.032
N 0.995 0.575 0.825
O 0.257 0.007 0.090
O 0.609 0.302 0.370
O 0.048 0.150 0.738
O 0.576 0.218 0.524
O 0.191 0.859 0.243
O 0.805 0.179 0.628
O 0.654 0.456 0.538
O 0.105 0.881 0.890
O 0.449 0.639 0.239
O 0.057 0.775 0.028
O 0.745 0.345 0.724
O 0.227 0.687 0.136
K has 7 or 8 Br/N/O at 2.65–3.86 Å; Se has 0 to 3 Br/O at 1.61–2.64 Å; N–N contacts of 1.10 Å; Se–Se contacts of 2.26–2.41 Å.

The relaxation of S21 on the coarser k-mesh, printed by the script:
step   energy/eV  volume/Å³  force/(eV/Å)  pressure/GPa  cycles
   1  -714.07265   1615.688        0.7294         0.661      11
   2  -714.05297   1583.586        0.7453         0.883      10
   3  -714.22502   1611.667        0.2062         0.048      11
   4   -714.2409   1610.593        0.0894        -0.025      11
   5  -714.24295   1609.792        0.0536        -0.023      10
   6  -714.24758   1608.202         0.057        -0.005      11
   7  -714.24738   1606.718        0.0611        -0.004      10
   8  -714.25302   1606.252        0.0781        -0.011      10
   9  -714.25346   1603.292        0.1124        -0.012      10
  10  -714.25575   1603.147        0.1074        -0.017      10
  11  -714.25699   1602.163        0.0973        -0.011      10
  12  -714.25824   1600.617        0.1678        -0.021      10
  13  -714.25979   1599.816         0.129        -0.031      10
  14  -714.26015   1600.287        0.0481         0.002      10
  15  -714.26005    1601.95        0.1025         -0.01      12
  16  -714.26043   1601.695        0.0416        -0.007      12
  17  -714.26115   1601.851        0.0674         0.267      10
  18  -714.11524   1609.251        2.4576          -0.3      12
  19  -714.26007   1602.358        0.2025        -0.014      11
  20  -714.26059   1602.246        0.0712        -0.032      10
  21  -714.26067   1602.264        0.1205        -0.009      10
  22  -714.26084   1602.193        0.0223        -0.013      11

VASP's OSZICAR for S21, on the final 3×2×2 k-mesh:
       N       E                     dE             d eps       ncg     rms          rms(c)
DAV:   1    -0.714378520931E+03   -0.71438E+03   -0.82716E+00  5400   0.119E+01    0.264E+00
DAV:   2    -0.714270821763E+03    0.10770E+00   -0.75755E-01  6510   0.483E+00    0.148E+00
DAV:   3    -0.714279158809E+03   -0.83370E-02   -0.21192E-01  6765   0.134E+00    0.950E-01
DAV:   4    -0.714280001216E+03   -0.84241E-03   -0.40077E-02  7425   0.118E+00    0.469E-01
DAV:   5    -0.714275884368E+03    0.41168E-02   -0.14309E-02  6330   0.655E-01    0.154E-01
DAV:   6    -0.714276220977E+03   -0.33661E-03   -0.69422E-03  6990   0.228E-01    0.106E-01
DAV:   7    -0.714275988534E+03    0.23244E-03   -0.77295E-04  6825   0.150E-01    0.493E-02
DAV:   8    -0.714275963821E+03    0.24713E-04   -0.34341E-04  6330   0.517E-02    0.388E-02
DAV:   9    -0.714275914036E+03    0.49785E-04   -0.80733E-05  5370   0.474E-02    0.161E-02
DAV:  10    -0.714275913223E+03    0.81356E-06   -0.68315E-05  4770   0.251E-02
   1 F= -.71427591E+03 E0= -.71427591E+03  d E =-.123080E-10

S23, as DFT relaxed it:
P1; a 11.867, b 11.902, c 14.250, α 68.0, β 65.9, γ 67.1
K 0.865 0.915 0.377
K 0.159 0.774 0.540
K 0.808 0.883 0.876
K 0.144 0.827 0.029
Se 0.220 0.062 0.281
Se 0.929 0.079 0.609
Se 0.844 0.745 0.657
Se 0.420 0.732 0.765
Se 0.575 0.961 0.679
Se 0.937 0.343 0.678
Se 0.019 0.213 0.050
Se 0.975 0.176 0.829
Se 0.000 0.581 0.411
Se 0.183 0.577 0.910
Se 0.187 0.069 0.774
Se 0.860 0.119 0.100
Se 0.839 0.793 0.167
Se 0.460 0.715 0.277
Se 0.560 0.959 0.138
Se 0.960 0.319 0.180
Se 0.030 0.233 0.545
Se 0.003 0.160 0.330
Se 0.988 0.569 0.931
Se 0.202 0.566 0.394
Br 0.303 0.200 0.771
Br 0.733 0.183 0.561
Br 0.019 0.493 0.787
Br 0.625 0.566 0.755
Br 0.290 0.367 0.988
Br 0.130 0.855 0.756
Br 0.313 0.208 0.282
Br 0.693 0.281 0.036
Br 0.017 0.506 0.269
Br 0.669 0.558 0.260
Br 0.282 0.361 0.502
Br 0.180 0.842 0.256
N 0.433 0.464 0.645
N 0.646 0.150 0.854
N 0.593 0.245 0.819
N 0.352 0.549 0.635
N 0.607 0.703 0.488
N 0.333 0.928 0.502
N 0.391 0.987 0.491
N 0.678 0.756 0.439
N 0.388 0.492 0.133
N 0.637 0.151 0.354
N 0.577 0.243 0.324
N 0.313 0.578 0.114
N 0.586 0.654 0.009
N 0.332 0.956 0.996
N 0.382 0.017 0.996
N 0.680 0.659 0.948
O 0.919 0.849 0.202
O 0.944 0.728 0.538
O 0.367 0.736 0.888
O 0.713 0.883 0.595
O 0.496 0.853 0.269
O 0.466 0.873 0.689
O 0.902 0.826 0.689
O 0.913 0.801 0.040
O 0.391 0.677 0.404
O 0.692 0.956 0.162
O 0.604 0.908 0.792
O 0.615 0.865 0.061
K has 6 or 7 Br/N/O at 2.64–3.84 Å; Se has 0 to 3 Br/O at 1.62–2.45 Å; N–N contacts of 1.10 Å; Se–Se contacts of 2.24–2.38 Å.

The relaxation of S23 on the coarser k-mesh, printed by the script:
step   energy/eV  volume/Å³  force/(eV/Å)  pressure/GPa  cycles
   1  -714.04272   1641.047        0.8166         0.635      12
   2  -714.02281   1608.441        0.8253         0.859      11
   3  -714.19724    1635.47        0.0631         0.029      11
   4  -714.19619   1636.797         0.113        -0.072      11
   5  -714.20748   1635.287        0.0361        -0.022      11

VASP's OSZICAR for S23, on the final 3×2×2 k-mesh:
       N       E                     dE             d eps       ncg     rms          rms(c)
DAV:   1    -0.714388560144E+03   -0.71439E+03   -0.84001E+00  5370   0.119E+01    0.270E+00
DAV:   2    -0.714247325585E+03    0.14123E+00   -0.79176E-01  6600   0.482E+00    0.149E+00
DAV:   3    -0.714254590257E+03   -0.72647E-02   -0.22538E-01  6540   0.127E+00    0.106E+00
DAV:   4    -0.714254469224E+03    0.12103E-03   -0.45538E-02  7425   0.127E+00    0.514E-01
DAV:   5    -0.714249349386E+03    0.51198E-02   -0.18244E-02  6300   0.654E-01    0.211E-01
DAV:   6    -0.714249450736E+03   -0.10135E-03   -0.75524E-03  7440   0.258E-01    0.103E-01
DAV:   7    -0.714249181421E+03    0.26932E-03   -0.87514E-04  6600   0.151E-01    0.612E-02
DAV:   8    -0.714249114609E+03    0.66812E-04   -0.34837E-04  6255   0.552E-02    0.419E-02
DAV:   9    -0.714249067378E+03    0.47232E-04   -0.12793E-04  5940   0.515E-02    0.175E-02
DAV:  10    -0.714249070813E+03   -0.34356E-05   -0.61686E-05  4440   0.251E-02
   1 F= -.71424907E+03 E0= -.71424907E+03  d E =-.314884E-15

S24, as DFT relaxed it:
P1; a 6.712, b 12.538, c 19.375, α 97.1, β 90.1, γ 97.0
K 0.045 0.342 0.066
K 0.640 0.365 0.375
K 0.550 0.392 0.574
K 0.164 0.371 0.872
Se 0.055 0.122 0.172
Se 0.405 0.448 0.220
Se 0.872 0.970 0.207
Se 0.543 0.007 0.212
Se 0.897 0.186 0.467
Se 0.800 0.000 0.491
Se 0.181 0.489 0.436
Se 0.591 0.945 0.392
Se 0.271 0.950 0.435
Se 0.032 0.237 0.284
Se 0.592 0.155 0.659
Se 0.931 0.483 0.726
Se 0.450 0.993 0.692
Se 0.134 0.034 0.726
Se 0.427 0.177 0.946
Se 0.365 0.977 0.923
Se 0.706 0.484 0.939
Se 0.027 0.965 0.894
Se 0.853 0.960 0.997
Se 0.571 0.256 0.775
Br 0.525 0.521 0.054
Br 0.385 0.906 0.112
Br 0.779 0.402 0.215
Br 0.584 0.190 0.061
Br 0.791 0.776 0.012
Br 0.293 0.159 0.346
Br 0.017 0.550 0.553
Br 0.918 0.904 0.652
Br 0.307 0.440 0.719
Br 0.105 0.218 0.571
Br 0.207 0.790 0.489
Br 0.817 0.166 0.833
N 0.069 0.582 0.119
N 0.122 0.675 0.311
N 0.176 0.752 0.291
N 0.048 0.667 0.135
N 0.559 0.702 0.211
N 0.720 0.611 0.405
N 0.704 0.691 0.434
N 0.690 0.732 0.246
N 0.550 0.629 0.605
N 0.686 0.694 0.785
N 0.657 0.761 0.825
N 0.546 0.717 0.608
N 0.160 0.720 0.773
N 0.260 0.613 0.917
N 0.264 0.699 0.936
N 0.252 0.770 0.740
O 0.272 0.339 0.180
O 0.696 0.246 0.484
O 0.368 0.448 0.304
O 0.025 0.380 0.409
O 0.387 0.449 0.465
O 0.826 0.181 0.317
O 0.798 0.378 0.681
O 0.204 0.213 0.962
O 0.896 0.470 0.809
O 0.547 0.382 0.902
O 0.903 0.433 0.966
O 0.362 0.195 0.804
K has 7 or 8 Br/N/O at 2.59–3.72 Å; Se has 0 to 2 Br/O at 1.64–2.49 Å; N–N contacts of 1.10 Å; Se–Se contacts of 2.30–2.48 Å.

The relaxation of S24 on the coarser k-mesh, printed by the script:
step   energy/eV  volume/Å³  force/(eV/Å)  pressure/GPa  cycles
   1   -714.3397   1618.818        0.6252         0.598      11
   2   -714.3267   1586.655        0.6367          0.82      12
   3   -714.4689   1604.594        0.1158         0.142      11
   4  -714.46493    1605.71        0.1405        -0.103      10
   5  -714.48917    1607.24        0.0511        -0.041      11
   6  -714.48789    1606.27        0.1035        -0.059      11
   7  -714.49425   1605.534        0.0301         -0.02      10

VASP's OSZICAR for S24, on the final 4×2×2 k-mesh:
       N       E                     dE             d eps       ncg     rms          rms(c)
DAV:   1    -0.714621165575E+03   -0.71462E+03   -0.82217E+00  8190   0.121E+01    0.250E+00
DAV:   2    -0.714513206247E+03    0.10796E+00   -0.98720E-01 10020   0.426E+00    0.138E+00
DAV:   3    -0.714510012777E+03    0.31935E-02   -0.17616E-01  9210   0.118E+00    0.983E-01
DAV:   4    -0.714503890593E+03    0.61222E-02   -0.40490E-02 11385   0.121E+00    0.425E-01
DAV:   5    -0.714499529072E+03    0.43615E-02   -0.20454E-02  9825   0.575E-01    0.227E-01
DAV:   6    -0.714499156412E+03    0.37266E-03   -0.69850E-03 10590   0.280E-01    0.116E-01
DAV:   7    -0.714498607603E+03    0.54881E-03   -0.81473E-04  9870   0.126E-01    0.600E-02
DAV:   8    -0.714498246033E+03    0.36157E-03   -0.51821E-04  8700   0.780E-02    0.269E-02
DAV:   9    -0.714498180471E+03    0.65561E-04   -0.32763E-04  9825   0.507E-02    0.191E-02
DAV:  10    -0.714498180158E+03    0.31292E-06   -0.11003E-04  8055   0.279E-02
   1 F= -.71449818E+03 E0= -.71449818E+03  d E =-.951442E-32

S26, as DFT relaxed it:
P1; a 10.474, b 12.816, c 14.219, α 99.7, β 110.1, γ 109.7
K 0.394 0.080 0.310
K 0.147 0.109 0.934
K 0.658 0.522 0.732
K 0.569 0.500 0.336
Se 0.799 0.902 0.725
Se 0.991 0.018 0.168
Se 0.711 0.357 0.503
Se 0.387 0.733 0.260
Se 0.657 0.210 0.653
Se 0.884 0.228 0.312
Se 0.399 0.641 0.787
Se 0.148 0.348 0.398
Se 0.097 0.773 0.722
Se 0.146 0.940 0.680
Se 0.181 0.416 0.265
Se 0.765 0.728 0.617
Se 0.221 0.882 0.009
Se 0.988 0.250 0.744
Se 0.084 0.739 0.145
Se 0.561 0.836 0.868
Se 0.851 0.121 0.142
Se 0.793 0.849 0.874
Se 0.549 0.212 0.153
Se 0.774 0.371 0.213
Br 0.833 0.159 0.863
Br 0.820 0.823 0.140
Br 0.068 0.633 0.570
Br 0.101 0.356 0.636
Br 0.407 0.013 0.726
Br 0.493 0.643 0.519
Br 0.128 0.598 0.319
Br 0.478 0.561 0.924
Br 0.501 0.120 0.977
Br 0.548 0.902 0.227
Br 0.673 0.507 0.138
Br 0.255 0.253 0.194
N 0.948 0.796 0.392
N 0.234 0.089 0.451
N 0.213 0.104 0.522
N 0.847 0.724 0.383
N 0.786 0.957 0.494
N 0.383 0.873 0.501
N 0.434 0.937 0.467
N 0.875 0.016 0.478
N 0.439 0.315 0.757
N 0.807 0.469 0.942
N 0.872 0.436 0.999
N 0.388 0.267 0.801
N 0.092 0.551 0.858
N 0.223 0.373 0.993
N 0.198 0.439 0.034
N 0.999 0.576 0.826
O 0.260 0.008 0.091
O 0.617 0.302 0.373
O 0.052 0.151 0.741
O 0.578 0.220 0.527
O 0.194 0.859 0.245
O 0.806 0.179 0.631
O 0.656 0.457 0.538
O 0.108 0.880 0.891
O 0.448 0.635 0.239
O 0.058 0.776 0.029
O 0.748 0.347 0.727
O 0.228 0.687 0.136
K has 7 or 8 Br/N/O at 2.65–3.87 Å; Se has 0 to 3 Br/O at 1.61–2.64 Å; N–N contacts of 1.10 Å; Se–Se contacts of 2.26–2.41 Å.

The relaxation of S26 on the coarser k-mesh, printed by the script:
step   energy/eV  volume/Å³  force/(eV/Å)  pressure/GPa  cycles
   1  -714.04847   1628.772        0.7237         0.647      11
   2  -714.02929   1596.408        0.7419          0.86      10
   3  -714.19819   1626.865        0.2074         0.008      11
   4  -714.21616   1625.997        0.0953        -0.052      11
   5  -714.22169   1624.296        0.0689         -0.03      10
   6  -714.22837   1622.295        0.0445        -0.018      10
   7  -714.22627    1617.75        0.0879        -0.001      10
   8  -714.23681   1617.001        0.0943        -0.014      10
   9  -714.23883   1611.641        0.2138        -0.046      10
  10  -714.24336   1611.365        0.1476        -0.036      10
  11  -714.24548   1609.174        0.1312        -0.009      10
  12  -714.24788   1608.397        0.1436        -0.023      10
  13  -714.24809   1608.548        0.0783        -0.027      10
  14  -714.24952   1608.849        0.0615        -0.013      10
  15  -714.25014   1606.929        0.1876        -0.035      10
  16  -714.25052   1605.399        0.0512        -0.005      10
  17  -714.25089   1605.183        0.1081        -0.006      10
  18  -714.25134   1607.039         0.046         0.001      10
  19  -714.25152   1608.914        0.1098         -0.03      10
  20  -714.25177   1609.522        0.0926        -0.022      10
  21  -714.25215   1606.982        0.0897         -0.03      10
  22  -714.25253   1605.239        0.1383        -0.014      11
  23  -714.25257   1604.182        0.0757        -0.006      10
  24  -714.25281   1604.605        0.0691        -0.005      12
  25  -714.25315   1605.725          0.16        -0.023      10
  26  -714.25355    1605.39        0.0539        -0.011      10
  27  -714.25405   1604.922        0.0636        -0.013      10
  28  -714.25449   1603.735        0.0979         0.003      10
  29  -714.25462   1603.358        0.2025        -0.033      10
  30  -714.25455   1604.828        0.1303        -0.005      10
  31  -714.25519       1605        0.1437        -0.013      10
  32   -714.2554   1603.897          0.34        -0.038      10
  33    -714.256   1603.523        0.0552        -0.009      10
  34   -714.2551   1601.438        0.5481        -0.058      10
  35  -714.25669   1602.924         0.137        -0.007      10
  36   -714.2561   1602.159        0.4838        -0.063      10
  37  -714.25704   1602.494         0.149        -0.015      10
  38   -714.2557    1600.71        0.6221        -0.065      11
  39  -714.25754   1602.051        0.0967        -0.024      10
  40  -714.25715     1598.7        0.5456        -0.022      10
  41  -714.25812   1600.044        0.1548        -0.009      10
  42  -714.27264   1600.044        0.1568         -0.02      11
  43  -714.25408   1568.252        0.1361         0.199      10
  44   -714.2746   1598.638        0.0165        -0.007      13

VASP's OSZICAR for S26, on the final 3×2×2 k-mesh:
       N       E                     dE             d eps       ncg     rms          rms(c)
DAV:   1    -0.714371730082E+03   -0.71437E+03   -0.82622E+00  5415   0.120E+01    0.264E+00
DAV:   2    -0.714271020617E+03    0.10071E+00   -0.75773E-01  6585   0.473E+00    0.148E+00
DAV:   3    -0.714277955118E+03   -0.69345E-02   -0.20089E-01  6765   0.130E+00    0.929E-01
DAV:   4    -0.714278259267E+03   -0.30415E-03   -0.37823E-02  7455   0.113E+00    0.442E-01
DAV:   5    -0.714274633239E+03    0.36260E-02   -0.12953E-02  6375   0.627E-01    0.151E-01
DAV:   6    -0.714274920103E+03   -0.28686E-03   -0.61902E-03  6960   0.215E-01    0.108E-01
DAV:   7    -0.714274682596E+03    0.23751E-03   -0.74581E-04  6660   0.150E-01    0.452E-02
DAV:   8    -0.714274643089E+03    0.39507E-04   -0.33448E-04  6255   0.546E-02    0.354E-02
DAV:   9    -0.714274600530E+03    0.42559E-04   -0.96733E-05  5745   0.482E-02    0.140E-02
DAV:  10    -0.714274600204E+03    0.32579E-06   -0.48975E-05  4125   0.231E-02
   1 F= -.71427460E+03 E0= -.71427460E+03  d E =-.340382E-13

S28, as DFT relaxed it:
P1; a 7.376, b 10.404, c 11.355, α 90.1, β 108.8, γ 100.8
K 0.388 0.003 0.271
K 0.904 0.126 0.908
Se 0.223 0.950 0.870
Se 0.787 0.861 0.122
Se 0.022 0.217 0.245
Se 0.111 0.301 0.663
Se 0.977 0.045 0.473
Se 0.343 0.617 0.942
Se 0.640 0.743 0.934
Se 0.194 0.781 0.996
Se 0.603 0.347 0.856
Se 0.689 0.436 0.696
Br 0.899 0.887 0.704
Br 0.008 0.738 0.260
Br 0.577 0.093 0.049
Br 0.881 0.443 0.038
Br 0.226 0.409 0.370
Br 0.500 0.605 0.636
N 0.063 0.676 0.558
N 0.498 0.736 0.313
N 0.577 0.655 0.342
N 0.964 0.580 0.547
N 0.684 0.383 0.300
N 0.477 0.035 0.556
N 0.545 0.056 0.657
N 0.599 0.288 0.311
O 0.953 0.285 0.741
O 0.135 0.181 0.151
O 0.260 0.199 0.721
O 0.104 0.101 0.358
O 0.759 0.983 0.382
O 0.940 0.198 0.513
K has 5 or 8 Br/N/O at 2.60–3.67 Å; Se has 0 to 3 Br/O at 1.62–2.88 Å; N–N contacts of 1.10 Å; Se–Se contacts of 2.25–2.38 Å.

The relaxation of S28 on the coarser k-mesh, printed by the script:
step   energy/eV  volume/Å³  force/(eV/Å)  pressure/GPa  cycles
   1  -357.00533    813.944        0.7808         0.644      12
   2  -357.00145    797.771        0.7974         0.871      11
   3   -357.0801    811.201        0.2314         0.169      11
   4  -357.09032    808.774        0.1405        -0.046      10
   5  -357.09913      809.6        0.0497        -0.029      11
   6  -357.09874    809.228        0.0591        -0.017      11
   7  -357.10108    808.535        0.0285        -0.006      10

VASP's OSZICAR for S28, on the final 4×3×2 k-mesh:
       N       E                     dE             d eps       ncg     rms          rms(c)
DAV:   1    -0.357198857868E+03   -0.35720E+03   -0.40725E+00  4808   0.116E+01    0.205E+00
DAV:   2    -0.357105026923E+03    0.93831E-01   -0.40940E-01  5400   0.585E+00    0.101E+00
DAV:   3    -0.357113113814E+03   -0.80869E-02   -0.14284E-01  5984   0.147E+00    0.714E-01
DAV:   4    -0.357114366728E+03   -0.12529E-02   -0.24344E-02  6352   0.136E+00    0.397E-01
DAV:   5    -0.357111073315E+03    0.32934E-02   -0.10393E-02  5800   0.866E-01    0.939E-02
DAV:   6    -0.357111333651E+03   -0.26034E-03   -0.41796E-03  5608   0.222E-01    0.712E-02
DAV:   7    -0.357111218024E+03    0.11563E-03   -0.35675E-04  6424   0.143E-01    0.414E-02
DAV:   8    -0.357111215933E+03    0.20906E-05   -0.18747E-04  5624   0.481E-02    0.338E-02
DAV:   9    -0.357111195059E+03    0.20874E-04   -0.30723E-05  4048   0.461E-02    0.178E-02
DAV:  10    -0.357111191233E+03    0.38264E-05   -0.24032E-05  3176   0.258E-02
   1 F= -.35711119E+03 E0= -.35711119E+03  d E =-.130619E-24

S1311, as DFT relaxed it:
P1; a 5.798, b 6.711, c 10.069, α 85.6, β 83.6, γ 77.6
K 0.868 0.170 0.586
Se 0.828 0.689 0.360
Se 0.216 0.596 0.565
Se 0.391 0.740 0.956
Se 0.938 0.597 0.767
Se 0.296 0.461 0.861
Br 0.378 0.973 0.728
Br 0.431 0.555 0.185
Br 0.557 0.013 0.360
N 0.124 0.156 0.155
N 0.773 0.033 0.001
N 0.796 0.112 0.902
N 0.019 0.229 0.242
O 0.226 0.380 0.499
O 0.709 0.544 0.473
O 0.024 0.786 0.456
K has 7 Br/N/O at 2.70–3.50 Å; Se has 0 to 3 Br/O at 1.62–2.67 Å; N–N contacts of 1.10 Å; Se–Se contacts of 2.34–2.45 Å.

The relaxation of S1311 on the coarser k-mesh, printed by the script:
step   energy/eV  volume/Å³  force/(eV/Å)  pressure/GPa  cycles
   1  -178.35463    380.315        0.6148         0.716      10
   2  -178.34933    372.758        0.6274         0.995      11
   3  -178.37242    380.451        0.2796        -0.111      12
   4  -178.36968    380.522        0.2671        -0.258      11
   5  -178.38498    380.292         0.084         0.062      12
   6   -178.3862    380.159        0.0442         0.007      10
   7  -178.38666    379.704        0.0161        -0.017      10

VASP's OSZICAR for S1311, on the final 4×4×3 k-mesh:
       N       E                     dE             d eps       ncg     rms          rms(c)
DAV:   1    -0.178428829974E+03   -0.17843E+03   -0.19507E+00  4352   0.116E+01    0.135E+00
DAV:   2    -0.178388167714E+03    0.40662E-01   -0.21999E-01  5632   0.514E+00    0.804E-01
DAV:   3    -0.178388507545E+03   -0.33983E-03   -0.52503E-02  5312   0.135E+00    0.554E-01
DAV:   4    -0.178387788699E+03    0.71885E-03   -0.16297E-02  6248   0.122E+00    0.246E-01
DAV:   5    -0.178386710598E+03    0.10781E-02   -0.39564E-03  5600   0.664E-01    0.100E-01
DAV:   6    -0.178386675075E+03    0.35523E-04   -0.20699E-03  5872   0.270E-01    0.613E-02
DAV:   7    -0.178386580714E+03    0.94361E-04   -0.32625E-04  5768   0.211E-01    0.284E-02
DAV:   8    -0.178386553345E+03    0.27369E-04   -0.13630E-04  5360   0.723E-02    0.206E-02
DAV:   9    -0.178386554747E+03   -0.14013E-05   -0.40908E-05  5632   0.434E-02
   1 F= -.17838655E+03 E0= -.17838655E+03  d E =-.318582E-17

S2274, as DFT relaxed it:
P212121; a 9.001, b 12.470, c 14.284, α 90.0, β 90.0, γ 90.0
K 4a 0.370 0.960 0.689
Se 4a 0.637 0.782 0.825
Se 4a 0.826 0.832 0.979
Se 4a 0.036 0.184 0.580
Se 4a 0.196 0.755 0.894
Se 4a 0.385 0.221 0.048
Br 4a 0.531 0.566 0.538
Br 4a 0.533 0.635 0.284
Br 4a 0.162 0.659 0.405
N 4a 0.588 0.418 0.114
N 4a 0.730 0.920 0.305
N 4a 0.163 0.086 0.826
N 4a 0.679 0.047 0.762
O 4a 0.902 0.341 0.357
O 4a 0.290 0.804 0.566
O 4a 0.016 0.146 0.337
K has 7 Br/N/O at 2.59–3.29 Å; Se has 0 or 2 Br/O at 1.62–3.23 Å; N–N contacts of 1.10 Å; Se–Se contacts of 2.30–2.42 Å.

The relaxation of S2274 on the coarser k-mesh, printed by the script:
step   energy/eV  volume/Å³  force/(eV/Å)  pressure/GPa  cycles
   1   -713.2472   1604.924        0.6745         0.716      10
   2  -713.23378   1637.229        0.6641         0.502      12
   3  -713.35477   1609.047        0.1025         0.003      11
   4  -713.32054   1606.793        0.3855        -0.192      11
   5  -713.37631   1606.802        0.0577        -0.004      10
   6  -713.37831   1605.512        0.0683        -0.044      11
   7  -713.38453   1605.634        0.0406         -0.03      10
   8   -713.3866   1603.336        0.0132        -0.006      10

VASP's OSZICAR for S2274, on the final 3×2×2 k-mesh:
       N       E                     dE             d eps       ncg     rms          rms(c)
DAV:   1    -0.713373481337E+03   -0.71337E+03   -0.80585E+00  5325   0.124E+01    0.224E+00
DAV:   2    -0.713334320945E+03    0.39160E-01   -0.63156E-01  6870   0.360E+00    0.138E+00
DAV:   3    -0.713340861428E+03   -0.65405E-02   -0.12541E-01  6630   0.932E-01    0.751E-01
DAV:   4    -0.713342020401E+03   -0.11590E-02   -0.18044E-02  7425   0.696E-01    0.290E-01
DAV:   5    -0.713340867972E+03    0.11524E-02   -0.46191E-03  6225   0.334E-01    0.103E-01
DAV:   6    -0.713340984824E+03   -0.11685E-03   -0.19511E-03  7185   0.122E-01    0.745E-02
DAV:   7    -0.713340979365E+03    0.54591E-05   -0.22780E-04  6300   0.824E-02    0.378E-02
DAV:   8    -0.713340985688E+03   -0.63231E-05   -0.79274E-05  4590   0.267E-02
   1 F= -.71334099E+03 E0= -.71334099E+03  d E =-.734509E-21
